# Phonons of FeCuO2 in DFT: NaFeCuO2

Calculated with VASP (r²SCAN+rVV10) and phonopy.

## The displacements

| Run | Atom | Displacement (Å) | Energy above the undisplaced cell (meV) | Restoring force over displacement (eV/Å²) | Electronic steps |
| --- | --- | --- | --- | --- | --- |
| 1 | Fe 1 | −0.0000 −0.0167 −0.0110 | 2.42 | 13.439 | 26 |
| 2 | Fe 1 | 0.0173 −0.0100 0.0000 | 2.78 | 15.498 | 29 |
| 3 | Cu 21 | −0.0000 −0.0167 −0.0110 | 1.79 | 10.075 | 33 |
| 4 | Cu 21 | 0.0173 −0.0100 0.0000 | 0.19 | 2.061 | 31 |
| 5 | O 41 | −0.0000 −0.0167 −0.0110 | 2.29 | 13.418 | 30 |
| 6 | O 41 | 0.0173 −0.0100 0.0000 | 1.66 | 9.084 | 40 |
| 7 | O 41 | 0.0000 0.0167 0.0110 | 2.47 | 12.921 | 28 |
| 8 | O 41 | −0.0173 0.0100 0.0000 | 1.71 | 9.444 | 40 |
| 9 | Fe 1 | 0.0000 0.0167 0.0110 | 2.40 | 13.472 | 31 |
| 10 | Fe 1 | −0.0173 0.0100 0.0000 | 2.78 | 15.487 | 27 |
| 11 | Cu 21 | 0.0000 0.0167 0.0110 | 1.79 | 10.077 | 30 |
| 12 | Cu 21 | −0.0173 0.0100 0.0000 | 0.18 | 2.059 | 31 |

## The run that the report quotes

```
DAV:  27    -0.845590267204E+03   -0.25890E-04   -0.28358E-06 10896   0.208E-02    0.114E-02
DAV:  28    -0.845590253795E+03    0.13409E-04   -0.17540E-06 10856   0.139E-02    0.504E-03
DAV:  29    -0.845590265389E+03   -0.11594E-04   -0.13802E-06 10832   0.136E-02    0.745E-03
DAV:  30    -0.845590256549E+03    0.88399E-05   -0.10895E-06 10712   0.111E-02    0.104E-03
DAV:  31    -0.845590254114E+03    0.24352E-05   -0.78698E-07 10640   0.101E-02    0.151E-03
DAV:  32    -0.845590257034E+03   -0.29204E-05   -0.70845E-07 10616   0.758E-03    0.127E-03
DAV:  33    -0.845590256006E+03    0.10282E-05   -0.58214E-07 10472   0.811E-03
   1 F= -.84559026E+03 E0= -.84559026E+03  d E =-.317396E-10  mag=   100.0000
```

```
  FREE ENERGIE OF THE ION-ELECTRON SYSTEM (eV)
  ---------------------------------------------------
  free  energy   TOTEN  =      -845.59025601 eV

  energy  without entropy=     -845.59025601  energy(sigma->0) =     -845.59025601
 POSITION                                       TOTAL-FORCE (eV/Angst)
 -----------------------------------------------------------------------------------
      7.51260     -6.07236     -7.55785        -0.000014     -0.002323     -0.007121
      4.50756     -6.07236     -7.55785        -0.000757     -0.000838     -0.009863
     10.51764    -11.27724     -7.55785        -0.001051     -0.001674     -0.009599
      7.51260     -2.60244     -1.82019         0.000744     -0.001861     -0.009679
      4.50756     -2.60244     -1.82019        -0.000444      0.000131     -0.009838
      1.50252     -2.60244     -1.82019         0.001023      0.000070     -0.011624
     15.02520     -3.46992     -7.55785        -0.001162     -0.000275     -0.011409
      9.01512     -8.67480     -7.55785        -0.000025     -0.000086     -0.010550
      6.01008     -8.67480     -7.55785        -0.000374      0.000231     -0.010481
      3.00504     -0.00000     -1.82019        -0.001125     -0.000434     -0.010697
      9.01512     -5.20488     -1.82019        -0.000172     -0.013614     -0.151489
      6.01008     -5.20488     -1.82019         0.000886     -0.000107     -0.010395
     10.51764     -0.86748     -7.55785        -0.000104      0.000265     -0.009271
      7.51260     -0.86748     -7.55785         0.000026      0.000885     -0.009647
     12.02016     -3.46992     -7.55785         0.000292      0.000268     -0.009621
      9.01512     -3.46992     -7.55785         0.000265      0.000609     -0.008855
     13.52268     -6.07236     -7.55785        -0.000015      0.000308     -0.009594
     10.51764     -6.07236     -7.55785         0.000399     -0.000497     -0.009291
      6.01008     -3.46992     -7.55785        -0.000606      0.000769     -0.008670
     12.02016     -8.67480     -7.55785        -0.000178      0.000278     -0.010315
      7.51260     -4.33740     -9.65512         0.000216     -0.016315     -0.123622
     13.52267     -9.54228     -9.65512        -0.000929     -0.000360      0.009236
     10.51764     -0.86748     -3.91747        -0.000335     -0.000152      0.009456
      7.51260     -0.86748     -3.91747         0.000270      0.000099      0.009333
      4.50756     -0.86748     -3.91747         0.000003     -0.000050      0.009722
     10.51763     -6.07236     -3.91747        -0.000129      0.000442      0.010549
      7.51260     -6.07236     -3.91747         0.000634      0.000648      0.011085
      9.01512     -6.93984     -9.65512         0.001197     -0.001901      0.010453
      6.01008      1.73496     -3.91747        -0.001129     -0.002213      0.010211
     12.02015     -3.46992     -3.91747        -0.000242     -0.000513      0.009987
      9.01512     -3.46992     -3.91747         0.000085     -0.002522      0.012858
      6.01008     -3.46992     -3.91747         0.000731     -0.000556      0.009986
      3.00504     -3.46992     -3.91747         0.000413      0.000462      0.010268
      9.01511     -8.67480     -3.91747        -0.000012      0.000533      0.010038
      4.50756     -6.07236     -3.91747         0.000300     -0.000062      0.010083
      1.50252     -6.07236     -3.91747        -0.000781     -0.000014      0.008410
      6.01008     -8.67480     -3.91747         0.000207      0.000433      0.010448
     10.51764     -4.33740     -9.65512         0.001026     -0.000556      0.009437
     15.02519     -6.93984     -9.65512         0.001020     -0.000298      0.008553
     12.02015     -6.93984     -9.65512        -0.000166     -0.000184      0.009783
      9.01512     -5.20488     -8.60649        -0.007602      0.005268     -0.005491
      6.01008     -5.20488     -8.60649         0.008738      0.007373     -0.005371
     12.02015    -10.40976     -8.60649         0.000140     -0.000450      0.000441
      9.01512     -1.73496     -2.86883         0.000463      0.001207      0.000986
      6.01008     -1.73496     -2.86883        -0.000928     -0.002005      0.000499
      3.00504     -1.73496     -2.86883         0.001001     -0.000493     -0.000559
      9.01512     -6.93984     -2.86883         0.001054     -0.007161     -0.010683
     10.51764     -7.80732     -8.60649         0.001373      0.002055      0.000579
      7.51260     -7.80732     -8.60649        -0.000325      0.000036      0.001014
      4.50756      0.86748     -2.86883         0.000868      0.000925      0.000470
     10.51764     -4.33740     -2.86883         0.006106      0.003172     -0.005299
      7.51260     -4.33740     -2.86883        -0.007348      0.005025     -0.005430
      4.50756     -4.33740     -2.86883         0.000767      0.002041     -0.000465
      1.50252     -4.33740     -2.86883        -0.000443     -0.002524     -0.001558
      6.01008     -6.93984     -2.86883        -0.001616     -0.001067     -0.000819
     10.51764     -2.60244     -8.60649        -0.000860      0.000240     -0.000791
     15.02520     -5.20488     -8.60649         0.000293     -0.001093     -0.001557
     12.02016     -5.20488     -8.60649        -0.001589     -0.001804     -0.000364
      7.51260     -2.60244     -8.60649        -0.001210     -0.011341     -0.010618
     13.52267     -7.80732     -8.60649         0.001196     -0.000524     -0.000539
     -0.00000     -0.01668     -0.01103        -0.000052      0.034133      0.313646
     13.52268     -0.86748     -5.73766         0.000038     -0.000375      0.001005
     10.51764     -0.86748     -5.73766         0.000006     -0.000174     -0.000083
      7.51260     -0.86748     -5.73766         0.000090     -0.000382      0.000028
      4.50756     -0.86748     -5.73766        -0.000157     -0.000230     -0.000075
     10.51764     -6.07236     -5.73766        -0.000042     -0.000137     -0.000255
      7.51260     -6.07236     -5.73766         0.000070     -0.000128     -0.000543
      9.01512      1.73496     -5.73766        -0.001899      0.002853      0.000853
      6.01008      1.73496     -5.73766         0.001927      0.002641      0.000844
     12.02016     -3.46992     -5.73766        -0.000235     -0.000007     -0.000022
      9.01512     -3.46992     -5.73766        -0.000034     -0.000353     -0.000542
      6.01008     -3.46992     -5.73766        -0.000061     -0.000171     -0.000260
      3.00504     -3.46992     -5.73766         0.000008      0.000007     -0.000073
      9.01512     -8.67480     -5.73766        -0.000069     -0.000555      0.000050
      4.50756     -6.07236     -5.73766        -0.000309     -0.000221     -0.000024
      1.50252     -6.07236     -5.73766         0.002126      0.002986      0.000842
      6.01008     -8.67480     -5.73766         0.000142      0.000112     -0.000076
      3.00504     -8.67480     -5.73766        -0.000002     -0.000567      0.001008
      7.51260    -11.27724     -5.73766        -0.002063      0.002779      0.000856
      4.50756     -2.60244      0.00000         0.000449     -0.000116      0.000110
 -----------------------------------------------------------------------------------
    total drift:                                0.000133      0.000005      0.000963
```

## Frequencies at the wave vectors that the supercell holds, in THz

(−0.400, −0.400, 0.400): 1.86 2.71 3.71 5.98 7.06 10.28 10.98 12.13 12.80 14.66 18.32 20.11

(−0.450, 0.050, −0.300): 2.02 2.87 4.31 5.10 6.21 10.14 10.64 11.52 12.73 14.69 18.30 20.33

(−0.300, −0.300, −0.200): 2.03 2.58 3.74 5.86 8.05 9.79 11.29 12.27 12.49 14.78 18.37 20.04

(0.500, −0.500, 0.000): 2.20 2.85 3.94 5.05 6.39 10.56 10.61 11.14 12.63 15.03 19.00 19.61

(0.150, −0.350, 0.100): 2.28 2.66 3.04 5.05 7.62 8.38 10.47 11.01 12.05 15.09 18.97 19.96

(0.250, −0.250, −0.500): 2.41 2.83 4.01 5.35 6.21 8.67 9.48 11.22 11.93 14.04 17.92 21.19

(−0.200, −0.200, 0.200): 2.51 2.54 3.03 5.43 7.57 8.72 10.96 11.00 12.25 15.10 19.27 19.53

(−0.100, −0.100, −0.400): 2.72 2.96 3.15 4.50 6.85 7.75 9.46 10.85 11.49 12.82 18.20 21.57

Further known sources of error: the electrons' incomplete convergence.
